# A comparison of methods: Lu3B8Sb5O24 (part 2 of 2)

The nominal charges in Lu3B8Sb5O24 are Lu +3, B +3, Sb +3 and O -2.

VASP's OUTCAR for polymorph S91, relaxed in r2SCAN+rVV10
  FREE ENERGIE OF THE ION-ELECTRON SYSTEM (eV)
  ---------------------------------------------------
  free  energy   TOTEN  =      -534.02520786 eV
  energy  without entropy=     -534.02520786  energy(sigma->0) =     -534.02520786
  in kB      -4.17552    -4.07291    -4.13769     0.17389    -0.05574    -0.09186
  external pressure =       -4.13 kB  Pullay stress =        0.00 kB
 VOLUME and BASIS-vectors are now :
 -----------------------------------------------------------------------------
  energy-cutoff  :      600.00
  volume of cell :      488.17
      direct lattice vectors                 reciprocal lattice vectors
     8.056866716  0.001075183 -0.045951698     0.123949356 -0.043718682 -0.030544340
     2.733157000  7.789175713 -0.057603059    -0.000242443  0.128176179 -0.039509308
     2.754453046  2.394281130  7.750629578     0.000733065  0.000693414  0.128547051
  length of vectors
     8.056997827  8.254981743  8.566904492     0.134935995  0.134127465  0.128551012

VASP's OUTCAR for polymorph S10, relaxed in r2SCAN+D3(BJ)
  FREE ENERGIE OF THE ION-ELECTRON SYSTEM (eV)
  ---------------------------------------------------
  free  energy   TOTEN  =      -546.22131964 eV
  energy  without entropy=     -546.22131964  energy(sigma->0) =     -546.22131964
 Edisp (eV)   -3.54188
  in kB      -2.84502    -3.23372    -3.27539     0.03836    -0.08230     0.12395
  external pressure =       -3.12 kB  Pullay stress =        0.00 kB
 VOLUME and BASIS-vectors are now :
 -----------------------------------------------------------------------------
  energy-cutoff  :      600.00
  volume of cell :      445.22
      direct lattice vectors                 reciprocal lattice vectors
     6.467991684  0.002852695 -0.000268766     0.154596372  0.025976975  0.007999542
    -1.082983938  6.443477147  0.005418129    -0.000068163  0.155178624  0.006693369
    -0.475270176 -0.460947868 10.681745562     0.000003924 -0.000078058  0.093614464
  length of vectors
     6.467992318  6.533856542 10.702244761     0.156967621  0.155322925  0.093614497

VASP's OUTCAR for polymorph S10, relaxed in r2SCAN+D4
  FREE ENERGIE OF THE ION-ELECTRON SYSTEM (eV)
  ---------------------------------------------------
  free  energy   TOTEN  =      -545.86444093 eV
  energy  without entropy=     -545.86444093  energy(sigma->0) =     -545.86444093
  Edisp (eV):   -3.17702
  in kB       3.50856     3.51958     3.55618     0.00119     0.07499    -0.04505
  external pressure =        3.53 kB  Pullay stress =        0.00 kB
 VOLUME and BASIS-vectors are now :
 -----------------------------------------------------------------------------
  energy-cutoff  :      600.00
  volume of cell :      446.24
      direct lattice vectors                 reciprocal lattice vectors
     6.472741949  0.001085347  0.001878969     0.154487397  0.025741138  0.007985031
    -1.074437042  6.449454691 -0.003671747    -0.000027928  0.155051000  0.006646801
    -0.476135675 -0.458321375 10.689335806    -0.000027165  0.000048735  0.093552062
  length of vectors
     6.472742313  6.538340328 10.709746199     0.156820671  0.155193406  0.093552078

VASP's OUTCAR for polymorph S10, relaxed in r2SCAN+rVV10
  FREE ENERGIE OF THE ION-ELECTRON SYSTEM (eV)
  ---------------------------------------------------
  free  energy   TOTEN  =      -534.06704626 eV
  energy  without entropy=     -534.06704626  energy(sigma->0) =     -534.06704626
  in kB      -1.40436    -1.33714    -1.34627    -0.01546     0.02557     0.01618
  external pressure =       -1.36 kB  Pullay stress =        0.00 kB
 VOLUME and BASIS-vectors are now :
 -----------------------------------------------------------------------------
  energy-cutoff  :      600.00
  volume of cell :      443.54
      direct lattice vectors                 reciprocal lattice vectors
     6.464116868 -0.000799006  0.000701021     0.154702552  0.026154734  0.007873824
    -1.087333095  6.430415456  0.003479840     0.000018497  0.155510459  0.006683219
    -0.465566594 -0.458514861 10.670377864    -0.000010170 -0.000052434  0.093714697
  length of vectors
     6.464116955  6.521698268 10.690367248     0.157095343  0.155654002  0.093714712

VASP's OUTCAR for polymorph F3, relaxed in r2SCAN+D3(BJ)
  FREE ENERGIE OF THE ION-ELECTRON SYSTEM (eV)
  ---------------------------------------------------
  free  energy   TOTEN  =      -546.25469535 eV
  energy  without entropy=     -546.25469535  energy(sigma->0) =     -546.25469535
 Edisp (eV)   -3.61422
  in kB       6.57751     6.81098     6.69539    -0.32555    -0.04926    -0.12653
  external pressure =        6.69 kB  Pullay stress =        0.00 kB
 VOLUME and BASIS-vectors are now :
 -----------------------------------------------------------------------------
  energy-cutoff  :      600.00
  volume of cell :      436.27
      direct lattice vectors                 reciprocal lattice vectors
     6.340733767  0.002232712 -0.006720808     0.157728769  0.028749838  0.026830042
    -1.148166769  6.288996282  0.010857381    -0.000037856  0.158971459  0.017096402
    -1.646366980 -1.176899448 10.939793117     0.000096937 -0.000140112  0.091408922
  length of vectors
     6.340737722  6.392955424 11.125407408     0.162556971  0.159888127  0.091409081

VASP's OUTCAR for polymorph F3, relaxed in r2SCAN+D4
  FREE ENERGIE OF THE ION-ELECTRON SYSTEM (eV)
  ---------------------------------------------------
  free  energy   TOTEN  =      -545.89192514 eV
  energy  without entropy=     -545.89192514  energy(sigma->0) =     -545.89192514
  Edisp (eV):   -3.20872
  in kB      -2.00688    -1.89553    -2.20751    -0.35852    -0.12858    -0.00197
  external pressure =       -2.04 kB  Pullay stress =        0.00 kB
 VOLUME and BASIS-vectors are now :
 -----------------------------------------------------------------------------
  energy-cutoff  :      600.00
  volume of cell :      441.01
      direct lattice vectors                 reciprocal lattice vectors
     6.364230442  0.000386912 -0.002744647     0.157137923  0.028632702  0.026609252
    -1.151424518  6.316352010  0.002939995    -0.000002161  0.158310783  0.017306017
    -1.639230767 -1.199315007 10.970806302     0.000039313 -0.000035261  0.091153022
  length of vectors
     6.364231046  6.420443114 11.157240919     0.161926560  0.159253892  0.091153038

VASP's OUTCAR for polymorph F3, relaxed in r2SCAN+rVV10
  FREE ENERGIE OF THE ION-ELECTRON SYSTEM (eV)
  ---------------------------------------------------
  free  energy   TOTEN  =      -534.14407086 eV
  energy  without entropy=     -534.14407086  energy(sigma->0) =     -534.14407086
  in kB      -5.53911    -5.52858    -5.54710     0.09304     0.05438    -0.05569
  external pressure =       -5.54 kB  Pullay stress =        0.00 kB
 VOLUME and BASIS-vectors are now :
 -----------------------------------------------------------------------------
  energy-cutoff  :      600.00
  volume of cell :      439.29
      direct lattice vectors                 reciprocal lattice vectors
     6.353901581 -0.002109950  0.001102009     0.157388470  0.028686450  0.026931755
    -1.148979796  6.306758460 -0.003057208     0.000049731  0.158577304  0.016882153
    -1.663370755 -1.166636642 10.963341858    -0.000015806  0.000041337  0.091215064
  length of vectors
     6.353902027  6.410566761 11.150009328     0.162232433  0.159473417  0.091215075

VASP's OUTCAR for polymorph S15, relaxed in r2SCAN+D3(BJ)
  FREE ENERGIE OF THE ION-ELECTRON SYSTEM (eV)
  ---------------------------------------------------
  free  energy   TOTEN  =      -546.10929460 eV
  energy  without entropy=     -546.10929460  energy(sigma->0) =     -546.10929460
 Edisp (eV)   -3.73100
  in kB      -3.16294    -3.19858    -3.24127     0.02028    -0.00483    -0.01069
  external pressure =       -3.20 kB  Pullay stress =        0.00 kB
 VOLUME and BASIS-vectors are now :
 -----------------------------------------------------------------------------
  energy-cutoff  :      600.00
  volume of cell :      422.79
      direct lattice vectors                 reciprocal lattice vectors
     6.432842071 -0.000000000  0.000000000     0.155452285 -0.022574404  0.000226710
     0.936282963  6.447449466  0.000000000     0.000000000  0.155100091 -0.002082078
     0.005005392  0.136842087 10.193766181    -0.000000000  0.000000000  0.098099170
  length of vectors
     6.432842071  6.515077160 10.194685859     0.157082997  0.155114066  0.098099170

VASP's OUTCAR for polymorph S15, relaxed in r2SCAN+D4
  FREE ENERGIE OF THE ION-ELECTRON SYSTEM (eV)
  ---------------------------------------------------
  free  energy   TOTEN  =      -545.71230579 eV
  energy  without entropy=     -545.71230579  energy(sigma->0) =     -545.71230579
  Edisp (eV):   -3.32898
  in kB      -3.07103    -3.10446    -2.78056    -0.12858    -0.06063    -0.02584
  external pressure =       -2.99 kB  Pullay stress =        0.00 kB
 VOLUME and BASIS-vectors are now :
 -----------------------------------------------------------------------------
  energy-cutoff  :      600.00
  volume of cell :      423.42
      direct lattice vectors                 reciprocal lattice vectors
     6.435377331 -0.001443313 -0.000758949     0.155386001 -0.022599140  0.000215673
     0.938214061  6.450919396 -0.000455383     0.000034516  0.155011494 -0.002114173
     0.006074735  0.139103095 10.199158754     0.000011564  0.000005239  0.098047224
  length of vectors
     6.435377538  6.518788759 10.200109110     0.157020944  0.155025915  0.098047225

VASP's OUTCAR for polymorph S15, relaxed in r2SCAN+rVV10
  FREE ENERGIE OF THE ION-ELECTRON SYSTEM (eV)
  ---------------------------------------------------
  free  energy   TOTEN  =      -534.01882095 eV
  energy  without entropy=     -534.01882095  energy(sigma->0) =     -534.01882095
  in kB      -4.52496    -4.39053    -4.12450    -0.12975    -0.01227     0.02905
  external pressure =       -4.35 kB  Pullay stress =        0.00 kB
 VOLUME and BASIS-vectors are now :
 -----------------------------------------------------------------------------
  energy-cutoff  :      600.00
  volume of cell :      421.98
      direct lattice vectors                 reciprocal lattice vectors
     6.429176105  0.000909753  0.000213517     0.155544129 -0.022684566  0.000186806
     0.939667412  6.443120620 -0.001903762    -0.000021893  0.155206875 -0.002078342
     0.007660183  0.136414804 10.187133999    -0.000003264  0.000029480  0.098162644
  length of vectors
     6.429176173  6.511281118 10.188050196     0.157189696  0.155220791  0.098162648

VASP's OUTCAR for polymorph S19, relaxed in r2SCAN+D3(BJ)
  FREE ENERGIE OF THE ION-ELECTRON SYSTEM (eV)
  ---------------------------------------------------
  free  energy   TOTEN  =      -546.15441667 eV
  energy  without entropy=     -546.15441667  energy(sigma->0) =     -546.15441667
 Edisp (eV)   -3.61934
  in kB      -0.03959    -0.42702     0.25574    -0.10959     0.06444     0.15951
  external pressure =       -0.07 kB  Pullay stress =        0.00 kB
 VOLUME and BASIS-vectors are now :
 -----------------------------------------------------------------------------
  energy-cutoff  :      600.00
  volume of cell :      435.86
      direct lattice vectors                 reciprocal lattice vectors
     6.293407047 -0.006554576 -0.002678601     0.158930379  0.025267054  0.017901985
    -0.996169127  6.264900773  0.001449504     0.000177346  0.159641624  0.026030944
    -0.958961457 -1.801801840 11.056557871     0.000038480 -0.000014808  0.090444986
  length of vectors
     6.293411031  6.343605972 11.243378892     0.161919024  0.161750084  0.090444995

VASP's OUTCAR for polymorph S19, relaxed in r2SCAN+D4
  FREE ENERGIE OF THE ION-ELECTRON SYSTEM (eV)
  ---------------------------------------------------
  free  energy   TOTEN  =      -545.77257070 eV
  energy  without entropy=     -545.77257070  energy(sigma->0) =     -545.77257070
  Edisp (eV):   -3.23989
  in kB      -4.83308    -5.01652    -4.91578    -0.23410     0.12440     0.09203
  external pressure =       -4.92 kB  Pullay stress =        0.00 kB
 VOLUME and BASIS-vectors are now :
 -----------------------------------------------------------------------------
  energy-cutoff  :      600.00
  volume of cell :      435.57
      direct lattice vectors                 reciprocal lattice vectors
     6.292023164 -0.004202839 -0.000842173     0.158950626  0.025217531  0.017852081
    -0.993613376  6.261569681  0.001912245     0.000110164  0.159713901  0.026010960
    -0.956197662 -1.799977650 11.056369803     0.000012088 -0.000025702  0.090442461
  length of vectors
     6.292024624  6.339915304 11.242666353     0.161925669  0.161818146  0.090442466

VASP's OUTCAR for polymorph S19, relaxed in r2SCAN+rVV10
  FREE ENERGIE OF THE ION-ELECTRON SYSTEM (eV)
  ---------------------------------------------------
  free  energy   TOTEN  =      -534.07278582 eV
  energy  without entropy=     -534.07278582  energy(sigma->0) =     -534.07278582
  in kB      -4.20837    -4.43236    -4.21448    -0.13586     0.13106     0.10286
  external pressure =       -4.29 kB  Pullay stress =        0.00 kB
 VOLUME and BASIS-vectors are now :
 -----------------------------------------------------------------------------
  energy-cutoff  :      600.00
  volume of cell :      434.90
      direct lattice vectors                 reciprocal lattice vectors
     6.290523780  0.005471015  0.001798842     0.158942173  0.025276509  0.017894973
    -0.994638514  6.253273046  0.001625792    -0.000146523  0.159886159  0.026110833
    -0.957284664 -1.806018216 11.053536758    -0.000025845 -0.000027630  0.090462029
  length of vectors
     6.290526416  6.331882200 11.240941712     0.161931302  0.162004262  0.090462037

VASP's OUTCAR for polymorph S21, relaxed in r2SCAN+D3(BJ)
  FREE ENERGIE OF THE ION-ELECTRON SYSTEM (eV)
  ---------------------------------------------------
  free  energy   TOTEN  =      -546.09532822 eV
  energy  without entropy=     -546.09532822  energy(sigma->0) =     -546.09532822
 Edisp (eV)   -3.67031
  in kB      -1.70401    -1.66950    -1.45361     0.08523     0.04249    -0.00129
  external pressure =       -1.61 kB  Pullay stress =        0.00 kB
 VOLUME and BASIS-vectors are now :
 -----------------------------------------------------------------------------
  energy-cutoff  :      600.00
  volume of cell :      430.23
      direct lattice vectors                 reciprocal lattice vectors
     6.515268189  0.000471057 -0.000255772     0.153483740  0.027228938  0.002165926
    -1.150429465  6.484692010  0.000434414    -0.000011049  0.154207197  0.002550211
    -0.113821241 -0.168407429 10.182835035     0.000003856 -0.000005895  0.098204424
  length of vectors
     6.515268211  6.585948573 10.184863557     0.155895365  0.154228284  0.098204424

VASP's OUTCAR for polymorph S21, relaxed in r2SCAN+D4
  FREE ENERGIE OF THE ION-ELECTRON SYSTEM (eV)
  ---------------------------------------------------
  free  energy   TOTEN  =      -545.71298481 eV
  energy  without entropy=     -545.71298481  energy(sigma->0) =     -545.71298481
  Edisp (eV):   -3.27893
  in kB      -3.40834    -3.40761    -3.14352     0.10091     0.01985    -0.00745
  external pressure =       -3.32 kB  Pullay stress =        0.00 kB
 VOLUME and BASIS-vectors are now :
 -----------------------------------------------------------------------------
  energy-cutoff  :      600.00
  volume of cell :      431.35
      direct lattice vectors                 reciprocal lattice vectors
     6.520317044 -0.000135975 -0.000132397     0.153367386  0.027186479  0.002145372
    -1.150434947  6.489956244  0.000067097     0.000003266  0.154084796  0.002572987
    -0.112417251 -0.170212040 10.193387257     0.000001992 -0.000000661  0.098102827
  length of vectors
     6.520317047  6.591132878 10.195428071     0.155773112  0.154106277  0.098102827

VASP's OUTCAR for polymorph S21, relaxed in r2SCAN+rVV10
  FREE ENERGIE OF THE ION-ELECTRON SYSTEM (eV)
  ---------------------------------------------------
  free  energy   TOTEN  =      -533.96916912 eV
  energy  without entropy=     -533.96916912  energy(sigma->0) =     -533.96916912
  in kB      -1.59437    -1.51848    -1.54160    -0.11660    -0.07313     0.00315
  external pressure =       -1.55 kB  Pullay stress =        0.00 kB
 VOLUME and BASIS-vectors are now :
 -----------------------------------------------------------------------------
  energy-cutoff  :      600.00
  volume of cell :      430.15
      direct lattice vectors                 reciprocal lattice vectors
     6.514213405 -0.000501949 -0.000318222     0.153512680  0.027224600  0.002186256
    -1.149721184  6.482991435 -0.000030490     0.000012009  0.154251921  0.002518501
    -0.115568238 -0.166294467 10.185674844     0.000004796  0.000001312  0.098177174
  length of vectors
     6.514213433  6.584150420 10.187687760     0.155923384  0.154272480  0.098177174

VASP's OUTCAR for Sb2O3, relaxed in r2SCAN+D3(BJ)
  FREE ENERGIE OF THE ION-ELECTRON SYSTEM (eV)
  ---------------------------------------------------
  free  energy   TOTEN  =      -308.18582842 eV
  energy  without entropy=     -308.18582842  energy(sigma->0) =     -308.18582842
 Edisp (eV)   -2.15636
  in kB      -2.67289    -2.67289    -2.67289    -0.00000    -0.00000    -0.00000
  external pressure =       -2.67 kB  Pullay stress =        0.00 kB
 VOLUME and BASIS-vectors are now :
 -----------------------------------------------------------------------------
  energy-cutoff  :      600.00
  volume of cell :      343.64
      direct lattice vectors                 reciprocal lattice vectors
     0.000000000  5.559349038  5.559349038    -0.089938588  0.089938588  0.089938588
     5.559349038  0.000000000  5.559349038     0.089938588 -0.089938588  0.089938588
     5.559349038  5.559349038  0.000000000     0.089938588  0.089938588 -0.089938588
  length of vectors
     7.862106807  7.862106807  7.862106807     0.155778203  0.155778203  0.155778203

VASP's OUTCAR for Sb2O3, relaxed in r2SCAN+D4
  FREE ENERGIE OF THE ION-ELECTRON SYSTEM (eV)
  ---------------------------------------------------
  free  energy   TOTEN  =      -308.01227282 eV
  energy  without entropy=     -308.01227282  energy(sigma->0) =     -308.01227282
  Edisp (eV):   -1.96604
  in kB      -2.27663    -2.27663    -2.27663    -0.00000    -0.00000     0.00000
  external pressure =       -2.28 kB  Pullay stress =        0.00 kB
 VOLUME and BASIS-vectors are now :
 -----------------------------------------------------------------------------
  energy-cutoff  :      600.00
  volume of cell :      346.55
      direct lattice vectors                 reciprocal lattice vectors
     0.000000000  5.575017120  5.575017120    -0.089685823  0.089685823  0.089685823
     5.575017120  0.000000000  5.575017120     0.089685823 -0.089685823  0.089685823
     5.575017120  5.575017120  0.000000000     0.089685823  0.089685823 -0.089685823
  length of vectors
     7.884264822  7.884264822  7.884264822     0.155340403  0.155340403  0.155340403

VASP's OUTCAR for Sb2O3, relaxed in r2SCAN+rVV10
  FREE ENERGIE OF THE ION-ELECTRON SYSTEM (eV)
  ---------------------------------------------------
  free  energy   TOTEN  =      -300.53172291 eV
  energy  without entropy=     -300.53172291  energy(sigma->0) =     -300.53172291
  in kB      -1.08003    -1.08003    -1.08003    -0.00000    -0.00000     0.00000
  external pressure =       -1.08 kB  Pullay stress =        0.00 kB
 VOLUME and BASIS-vectors are now :
 -----------------------------------------------------------------------------
  energy-cutoff  :      600.00
  volume of cell :      342.24
      direct lattice vectors                 reciprocal lattice vectors
     0.000000000  5.551814894  5.551814894    -0.090060640  0.090060640  0.090060640
     5.551814894 -0.000000000  5.551814894     0.090060640 -0.090060640  0.090060640
     5.551814894  5.551814894 -0.000000000     0.090060640  0.090060640 -0.090060640
  length of vectors
     7.851451919  7.851451919  7.851451919     0.155989603  0.155989603  0.155989603

VASP's OUTCAR for LuB3O6, relaxed in r2SCAN+D3(BJ)
  FREE ENERGIE OF THE ION-ELECTRON SYSTEM (eV)
  ---------------------------------------------------
  free  energy   TOTEN  =     -2023.18266147 eV
  energy  without entropy=    -2023.18266147  energy(sigma->0) =    -2023.18266147
 Edisp (eV)  -12.10214
  in kB      -0.64462    -0.69424    -0.80573     0.00000     0.00000     0.00000
  external pressure =       -0.71 kB  Pullay stress =        0.00 kB
 VOLUME and BASIS-vectors are now :
 -----------------------------------------------------------------------------
  energy-cutoff  :      600.00
  volume of cell :     1394.17
      direct lattice vectors                 reciprocal lattice vectors
     0.000000000  7.332730097  0.000000000     0.000000000  0.136374855  0.000000000
     0.000000000  0.000000000 12.078563224     0.000000000  0.000000000  0.082791304
    15.741059739  0.000000000  0.000000000     0.063528124  0.000000000  0.000000000
  length of vectors
     7.332730097 12.078563224 15.741059739     0.136374855  0.082791304  0.063528124

VASP's OUTCAR for LuB3O6, relaxed in r2SCAN+D4
  FREE ENERGIE OF THE ION-ELECTRON SYSTEM (eV)
  ---------------------------------------------------
  free  energy   TOTEN  =     -2021.92187605 eV
  energy  without entropy=    -2021.92187605  energy(sigma->0) =    -2021.92187605
  Edisp (eV):  -10.83810
  in kB      -1.41099    -1.50010    -1.36804     0.00000    -0.00000     0.00000
  external pressure =       -1.43 kB  Pullay stress =        0.00 kB
 VOLUME and BASIS-vectors are now :
 -----------------------------------------------------------------------------
  energy-cutoff  :      600.00
  volume of cell :     1394.65
      direct lattice vectors                 reciprocal lattice vectors
     0.000000000  7.334072696  0.000000000     0.000000000  0.136349889  0.000000000
     0.000000000  0.000000000 12.079315072     0.000000000  0.000000000  0.082786151
    15.742667256  0.000000000  0.000000000     0.063521637  0.000000000  0.000000000
  length of vectors
     7.334072696 12.079315072 15.742667256     0.136349889  0.082786151  0.063521637

VASP's OUTCAR for LuB3O6, relaxed in r2SCAN+rVV10
  FREE ENERGIE OF THE ION-ELECTRON SYSTEM (eV)
  ---------------------------------------------------
  free  energy   TOTEN  =     -1981.62810830 eV
  energy  without entropy=    -1981.62810830  energy(sigma->0) =    -1981.62810830
  in kB      -1.15557    -1.01532    -1.40108     0.00000     0.00000     0.00000
  external pressure =       -1.19 kB  Pullay stress =        0.00 kB
 VOLUME and BASIS-vectors are now :
 -----------------------------------------------------------------------------
  energy-cutoff  :      600.00
  volume of cell :     1394.12
      direct lattice vectors                 reciprocal lattice vectors
     0.000000000  7.334754837  0.000000000     0.000000000  0.136337209  0.000000000
     0.000000000  0.000000000 12.075939432     0.000000000  0.000000000  0.082809292
    15.739587859  0.000000000  0.000000000     0.063534065  0.000000000  0.000000000
  length of vectors
     7.334754837 12.075939432 15.739587859     0.136337209  0.082809292  0.063534065

VASP's OUTCAR for LuBO3, relaxed in r2SCAN+D3(BJ)
  FREE ENERGIE OF THE ION-ELECTRON SYSTEM (eV)
  ---------------------------------------------------
  free  energy   TOTEN  =      -482.99168791 eV
  energy  without entropy=     -482.99168791  energy(sigma->0) =     -482.99168791
 Edisp (eV)   -2.60193
  in kB       0.32299     0.31165     0.61210    -0.00000    -0.00000    -0.00252
  external pressure =        0.42 kB  Pullay stress =        0.00 kB
 VOLUME and BASIS-vectors are now :
 -----------------------------------------------------------------------------
  energy-cutoff  :      600.00
  volume of cell :      312.76
      direct lattice vectors                 reciprocal lattice vectors
     5.567824506 -3.220133594 -0.000111023     0.089802429 -0.155273061  0.037530356
     5.567824506  3.220133594 -0.000111023     0.089802429  0.155273061  0.037530356
    -3.645139208 -0.000000000  8.722069034     0.000002286  0.000000000  0.114652651
  length of vectors
     6.431946059  6.431946059  9.453122663     0.183255907  0.183255907  0.114652651

VASP's OUTCAR for LuBO3, relaxed in r2SCAN+D4
  FREE ENERGIE OF THE ION-ELECTRON SYSTEM (eV)
  ---------------------------------------------------
  free  energy   TOTEN  =      -482.47841511 eV
  energy  without entropy=     -482.47841511  energy(sigma->0) =     -482.47841511
  Edisp (eV):   -2.08346
  in kB      -1.36490    -1.34667    -0.41210     0.00000     0.00000    -0.00416
  external pressure =       -1.04 kB  Pullay stress =        0.00 kB
 VOLUME and BASIS-vectors are now :
 -----------------------------------------------------------------------------
  energy-cutoff  :      600.00
  volume of cell :      313.29
      direct lattice vectors                 reciprocal lattice vectors
     5.573104645 -3.223115954 -0.000324754     0.089718787 -0.155129386  0.037539795
     5.573104645  3.223115954 -0.000324754     0.089718787  0.155129386  0.037539795
    -3.648930797 -0.000000000  8.720815989     0.000006682  0.000000000  0.114670965
  length of vectors
     6.438009937  6.438009937  9.453429403     0.183095122  0.183095122  0.114670965

VASP's OUTCAR for LuBO3, relaxed in r2SCAN+rVV10
  FREE ENERGIE OF THE ION-ELECTRON SYSTEM (eV)
  ---------------------------------------------------
  free  energy   TOTEN  =      -472.64388771 eV
  energy  without entropy=     -472.64388771  energy(sigma->0) =     -472.64388771
  in kB      -3.42071    -3.43265    -3.56043     0.00000     0.00000     0.02744
  external pressure =       -3.47 kB  Pullay stress =        0.00 kB
 VOLUME and BASIS-vectors are now :
 -----------------------------------------------------------------------------
  energy-cutoff  :      600.00
  volume of cell :      312.91
      direct lattice vectors                 reciprocal lattice vectors
     5.567934460 -3.220221695  0.000076010     0.089799395 -0.155268813  0.037512482
     5.567934460  3.220221695  0.000076010     0.089799395  0.155268813  0.037512482
    -3.645156059 -0.000000000  8.725970520    -0.000001564  0.000000000  0.114599779
  length of vectors
     6.432085348  6.432085348  9.456729044     0.183247161  0.183247161  0.114599779
